# Phonons of KEr2Cl7 in DFT: KEr3Te3Br18Cl4

Calculated with VASP (r²SCAN+rVV10) and phonopy.

## The displacements

| Run | Atom | Displacement (Å) | Energy above the undisplaced cell (meV) | Restoring force over displacement (eV/Å²) | Electronic steps |
| --- | --- | --- | --- | --- | --- |
| 1 | Cl 1 | 0.0200 0.0000 0.0000 | 1.01 | 4.765 | 11 |
| 2 | Cl 1 | 0.0096 0.0176 0.0000 | 0.43 | 2.384 | 11 |
| 3 | Cl 1 | 0.0095 0.0000 0.0176 | 1.31 | 6.179 | 11 |
| 4 | Cl 9 | 0.0200 0.0000 0.0000 | 0.56 | 2.605 | 11 |
| 5 | Cl 9 | 0.0096 0.0176 0.0000 | 0.82 | 4.343 | 11 |
| 6 | Cl 9 | 0.0095 0.0000 0.0176 | 1.00 | 4.910 | 11 |
| 7 | Cl 17 | 0.0200 0.0000 0.0000 | 1.16 | 5.534 | 11 |
| 8 | Cl 17 | 0.0096 0.0176 0.0000 | 1.20 | 6.029 | 11 |
| 9 | Cl 17 | 0.0095 0.0000 0.0176 | 1.30 | 5.936 | 11 |
| 10 | Cl 25 | 0.0200 0.0000 0.0000 | 0.88 | 4.931 | 11 |
| 11 | Cl 25 | 0.0096 0.0176 0.0000 | 0.46 | 1.884 | 11 |
| 12 | Cl 25 | 0.0095 0.0000 0.0176 | 1.09 | 5.963 | 11 |
| 13 | Cl 33 | 0.0200 0.0000 0.0000 | 0.91 | 4.686 | 11 |
| 14 | Cl 33 | 0.0096 0.0176 0.0000 | 1.11 | 5.762 | 11 |
| 15 | Cl 33 | 0.0095 0.0000 0.0176 | 1.21 | 5.811 | 11 |
| 16 | Cl 41 | 0.0200 0.0000 0.0000 | 1.01 | 5.502 | 11 |
| 17 | Cl 41 | 0.0096 0.0176 0.0000 | 0.87 | 4.647 | 11 |
| 18 | Cl 41 | 0.0095 0.0000 0.0176 | 0.24 | 1.630 | 11 |
| 19 | Cl 49 | 0.0200 0.0000 0.0000 | 1.14 | 5.118 | 11 |
| 20 | Cl 49 | 0.0096 0.0176 0.0000 | 1.26 | 5.373 | 11 |
| 21 | Cl 49 | 0.0095 0.0000 0.0176 | 0.96 | 4.749 | 11 |
| 22 | K 57 | 0.0200 0.0000 0.0000 | 0.20 | 1.257 | 11 |
| 23 | K 57 | 0.0096 0.0176 0.0000 | 0.26 | 1.763 | 11 |
| 24 | K 57 | 0.0095 0.0000 0.0176 | 0.23 | 1.285 | 11 |
| 25 | Er 65 | 0.0200 0.0000 0.0000 | 2.03 | 10.246 | 11 |
| 26 | Er 65 | 0.0096 0.0176 0.0000 | 2.12 | 10.445 | 11 |
| 27 | Er 65 | 0.0095 0.0000 0.0176 | 1.81 | 9.248 | 11 |
| 28 | Er 73 | 0.0200 0.0000 0.0000 | 2.03 | 10.318 | 11 |
| 29 | Er 73 | 0.0096 0.0176 0.0000 | 2.07 | 10.524 | 11 |
| 30 | Er 73 | 0.0095 0.0000 0.0176 | 1.95 | 9.484 | 11 |
| 31 | Cl 1 | −0.0200 0.0000 −0.0000 | 0.91 | 4.721 | 11 |
| 32 | Cl 1 | −0.0096 −0.0176 −0.0000 | 0.53 | 2.431 | 11 |
| 33 | Cl 1 | −0.0095 0.0000 −0.0176 | 1.14 | 5.939 | 11 |
| 34 | Cl 9 | −0.0200 0.0000 −0.0000 | 0.48 | 2.557 | 11 |
| 35 | Cl 9 | −0.0096 −0.0176 −0.0000 | 0.94 | 4.339 | 11 |
| 36 | Cl 9 | −0.0095 0.0000 −0.0176 | 1.02 | 5.068 | 11 |
| 37 | Cl 17 | −0.0200 0.0000 −0.0000 | 1.04 | 5.417 | 11 |
| 38 | Cl 17 | −0.0096 −0.0176 −0.0000 | 1.18 | 5.805 | 11 |
| 39 | Cl 17 | −0.0095 0.0000 −0.0176 | 1.05 | 5.786 | 11 |
| 40 | Cl 25 | −0.0200 0.0000 −0.0000 | 1.11 | 4.884 | 11 |
| 41 | Cl 25 | −0.0096 −0.0176 −0.0000 | 0.29 | 1.853 | 11 |
| 42 | Cl 25 | −0.0095 0.0000 −0.0176 | 1.36 | 6.195 | 11 |
| 43 | Cl 33 | −0.0200 0.0000 −0.0000 | 0.97 | 4.641 | 11 |
| 44 | Cl 33 | −0.0096 −0.0176 −0.0000 | 1.23 | 5.824 | 11 |
| 45 | Cl 33 | −0.0095 0.0000 −0.0176 | 1.10 | 5.644 | 11 |
| 46 | Cl 41 | −0.0200 0.0000 −0.0000 | 1.24 | 5.685 | 11 |
| 47 | Cl 41 | −0.0096 −0.0176 −0.0000 | 1.05 | 4.843 | 11 |
| 48 | Cl 41 | −0.0095 0.0000 −0.0176 | 0.40 | 1.601 | 11 |
| 49 | Cl 49 | −0.0200 0.0000 −0.0000 | 0.91 | 5.078 | 11 |
| 50 | Cl 49 | −0.0096 −0.0176 −0.0000 | 0.92 | 5.417 | 11 |
| 51 | Cl 49 | −0.0095 0.0000 −0.0176 | 0.97 | 4.829 | 11 |
| 52 | K 57 | −0.0200 0.0000 −0.0000 | 0.30 | 1.218 | 11 |
| 53 | K 57 | −0.0096 −0.0176 −0.0000 | 0.45 | 1.805 | 11 |
| 54 | K 57 | −0.0095 0.0000 −0.0176 | 0.29 | 1.311 | 11 |
| 55 | Er 65 | −0.0200 0.0000 −0.0000 | 2.12 | 10.226 | 11 |
| 56 | Er 65 | −0.0096 −0.0176 −0.0000 | 2.13 | 10.590 | 11 |
| 57 | Er 65 | −0.0095 0.0000 −0.0176 | 1.92 | 9.183 | 11 |
| 58 | Er 73 | −0.0200 0.0000 −0.0000 | 2.15 | 10.330 | 11 |
| 59 | Er 73 | −0.0096 −0.0176 −0.0000 | 2.18 | 10.410 | 11 |
| 60 | Er 73 | −0.0095 0.0000 −0.0176 | 1.90 | 9.465 | 11 |

## The run that the report quotes

```
DAV:   5    -0.113550461859E+04   -0.17197E-03   -0.53227E-03  1496   0.263E-01    0.170E-01
DAV:   6    -0.113550467948E+04   -0.60892E-04   -0.11771E-03  1496   0.101E-01    0.678E-02
DAV:   7    -0.113550468366E+04   -0.41793E-05   -0.19827E-04  1464   0.499E-02    0.458E-02
DAV:   8    -0.113550464970E+04    0.33964E-04   -0.66291E-05  1160   0.216E-02    0.154E-02
DAV:   9    -0.113550466036E+04   -0.10658E-04   -0.11704E-05   776   0.177E-02    0.652E-03
DAV:  10    -0.113550465776E+04    0.25930E-05   -0.24955E-06   592   0.118E-02    0.318E-03
DAV:  11    -0.113550465792E+04   -0.15404E-06   -0.19161E-06   592   0.106E-02
   1 F= -.11355047E+04 E0= -.11355047E+04  d E =-.123831E-31
```

```
  FREE ENERGIE OF THE ION-ELECTRON SYSTEM (eV)
  ---------------------------------------------------
  free  energy   TOTEN  =     -1135.50465792 eV

  energy  without entropy=    -1135.50465792  energy(sigma->0) =    -1135.50465792
 POSITION                                       TOTAL-FORCE (eV/Angst)
 -----------------------------------------------------------------------------------
      6.25169      0.27011      1.61755        -0.025032      0.019211      0.013873
     13.02929      0.27011      1.63226         0.003466      0.003272     -0.001180
     14.05088     12.14430     10.89438         0.002998     -0.003746      0.003601
     20.82848     12.14430     10.90909         0.002355     -0.005278     -0.000704
     14.06599      6.47732      4.66049         0.002793      0.002509      0.002465
      7.28839      6.47732      4.64577         0.002111      0.007382      0.002335
     19.79178      5.93709      7.88087        -0.002527     -0.004373     -0.001718
     13.01418      5.93709      7.86616        -0.002488     -0.004724     -0.002605
      4.98256      3.89800      5.00174        -0.017462      0.000353     -0.002260
     11.76016      3.89800      5.01645        -0.000408      0.001632     -0.000103
     15.32002      8.51641      7.51019         0.002403     -0.001961      0.000719
     22.09761      8.51641      7.52491         0.002250     -0.001487     -0.000116
     15.33513     10.10521      1.27630         0.004116     -0.001405     -0.000884
      8.55753     10.10521      1.26158         0.003387      0.008248      0.001148
     18.52264      2.30921     11.26506        -0.002114     -0.002536     -0.000400
     11.74504      2.30921     11.25035        -0.004108     -0.002255     -0.001011
      3.49476      4.05977      2.06997        -0.031127      0.015881     -0.019837
     10.27236      4.05977      2.08468         0.004708      0.002057     -0.002587
     16.80782      8.35464     10.44196        -0.000427     -0.001465      0.003693
     23.58542      8.35464     10.45667        -0.000639     -0.002028      0.003294
     16.82293     10.26698      4.20806         0.001929     -0.001152      0.004084
     10.04533     10.26698      4.19335        -0.001543      0.009005      0.003036
     17.03484      2.14743      8.33329        -0.000705     -0.002727     -0.004299
     10.25724      2.14743      8.31858         0.001090     -0.002170     -0.002645
      6.49121      0.85436      4.81422        -0.018916      0.004703     -0.025892
     13.26881      0.85436      4.82893         0.012586     -0.009860      0.001610
     13.81136     11.56005      7.69771        -0.004947      0.007160      0.001961
     20.58896     11.56005      7.71243        -0.004947      0.007995     -0.002727
     13.82647      7.06157      1.46382        -0.005215     -0.009018     -0.001681
      7.04887      7.06157      1.44910        -0.003843     -0.003329     -0.000767
     20.03130      5.35285     11.07754         0.005443      0.007259      0.001667
     13.25370      5.35285     11.06283         0.004601      0.007671      0.000173
      2.97431      0.80859      1.53437        -0.028989     -0.012777     -0.025119
      9.75190      0.80859      1.54908         0.005590      0.002394     -0.001286
     17.32827     11.60583     10.97756        -0.000538     -0.000627      0.001821
     24.10587     11.60583     10.99228         0.000577     -0.000986     -0.000154
     17.34338      7.01580      4.74367        -0.001175      0.001601      0.001261
     10.56578      7.01580      4.72895        -0.000100      0.002437      0.001013
     16.51439      5.39862      7.79769        -0.000371     -0.001982     -0.001380
      9.73679      5.39862      7.78298         0.000021     -0.001322      0.000005
     13.58969      3.61210      2.29296         0.009124     -0.001016      0.001284
      6.81209      3.61210      2.27825        -0.035055     -0.008660      0.014706
     20.26809      8.80232     10.24839        -0.004344     -0.000926     -0.002625
     13.49049      8.80232     10.23368        -0.004674     -0.000304     -0.001716
     20.28320      9.81930      4.01449        -0.002722      0.005547     -0.002774
     13.50560      9.81930      3.99978        -0.004288     -0.004395     -0.001614
     13.57457      2.59511      8.52686         0.005088     -0.001198      0.001305
      6.79697      2.59511      8.51215         0.003901     -0.000760      0.003493
     16.54488      1.12378      4.81491        -0.035956     -0.019722      0.034803
      9.76728      1.12378      4.80019         0.003062     -0.004896      0.000206
     17.31289     11.29064      7.72645         0.004297      0.006773      0.000319
     10.53530     11.29064      7.71174         0.003178      0.007074     -0.001648
     17.32801      7.33098      1.49255         0.003745     -0.009760     -0.001685
     10.55041      7.33098      1.47784         0.003232     -0.005663     -0.000359
     16.52976      5.08343     11.04880        -0.003104      0.006696     -0.000025
      9.75217      5.08343     11.03409        -0.004054      0.005901      0.002026
     18.96514      9.80217      0.53297         0.001343      0.003445      0.000353
     12.18754      9.80217      0.51826         0.005612      0.006217      0.001634
     14.89263      2.61224     12.00838        -0.005319     -0.004293      0.004259
      8.11503      2.61224     11.99367        -0.005605     -0.002038     -0.005784
     14.90774      3.59497      5.77448        -0.005962      0.008536      0.003359
      8.13014      3.59497      5.75977        -0.006066     -0.000610     -0.005605
     18.95003      8.81945      6.76687         0.002144     -0.004028      0.001296
     12.17243      8.81945      6.75216         0.003852     -0.003086      0.000842
      5.31735      5.74124      2.98940         0.026242     -0.009518      0.002157
     12.09495      5.74124      3.00412        -0.004420      0.001748      0.000611
     14.98522      6.67317      9.52253         0.000804     -0.000806     -0.000391
     21.76282      6.67317      9.53724         0.000255      0.000113     -0.001653
     15.00033     11.94845      3.28863        -0.022836      0.018087      0.001243
     21.77793     11.94845      3.30334        -0.023327     -0.022836     -0.000463
      5.30224      0.46596      9.22330         0.001348     -0.000653     -0.000980
     12.07984      0.46596      9.23801        -0.000709     -0.000233      0.002156
      4.79682      1.98827      3.09329         0.208493      0.004010      0.003024
     11.59442      1.98827      3.10805        -0.012554      0.002971     -0.000413
     15.48575     10.42615      9.41860        -0.003301     -0.002433     -0.003169
     22.26335     10.42615      9.43331        -0.003249     -0.001726      0.002998
     15.50086      8.19547      3.18470        -0.003941      0.009254      0.001249
      8.72326      8.19547      3.16999        -0.004004     -0.005794     -0.000379
     18.35691      4.21894      9.35666         0.002542     -0.001893     -0.000307
     11.57931      4.21894      9.34194         0.002420     -0.002687     -0.000133
 -----------------------------------------------------------------------------------
    total drift:                               -0.000670      0.000207      0.000254
```

## Frequencies at the wave vectors that the supercell holds, in THz

(0.500, 0.500, 0.500): 0.91 0.91 0.91 0.91 1.04 1.04 1.16 1.16 1.51 1.51 1.58 1.58 1.79 1.79 1.80 1.80 2.10 2.10 2.14 2.14 2.22 2.22 2.29 2.29 2.34 2.34 2.43 2.43 2.59 2.59 2.63 2.63 2.82 2.82 2.85 2.85 3.11 3.11 3.23 3.23 3.40 3.40 3.53 3.53 3.59 3.59 3.71 3.71 3.83 3.83 3.86 3.86 4.04 4.04 4.14 4.14 4.22 4.22 4.40 4.40 4.79 4.79 4.81 4.81 5.06 5.06 5.07 5.07 5.49 5.49 5.55 5.55 5.74 5.74 5.77 5.77 5.97 5.97 5.99 5.99 6.12 6.12 6.19 6.19 6.44 6.44 6.44 6.44 6.57 6.57 6.66 6.66 6.80 6.80 6.80 6.80 7.08 7.08 7.11 7.11 7.43 7.43 7.44 7.44 7.55 7.55 7.55 7.55 7.64 7.64 7.67 7.67 7.96 7.96 7.97 7.97 8.04 8.04 8.08 8.08
